# Thermal expansion and heat capacity: Na4MnSiPt2Pb4CSeF36, polymorph S87

The nominal charges in Na4MnSiPt2Pb4CSeF36 are Na +1, Mn +4, Si +4, Pt +4, Pb +2, C +4, Se +4 and F -1.

The phonons here are calculated in the learned interatomic potential that was used for the structure search.

## Polymorph S87

The structure (P1, 50 atoms) was taken from DFT and relaxed again in the learned potential, since phonons need a structure at rest in the forces that are used. Its volume went from 13.707 to 14.027 Å³ per atom, a change of 2.3%, and the furthest that an atom moved within the cell was 0.171 Å. The conventional cell is then a = 9.371, b = 9.693 and c = 9.780 Å, with α = 99.0°, β = 118.0° and γ = 107.4°.

The force constants come from moving each of the 50 atoms of the primitive cell by ±0.02 Å along three axes, in a supercell of 2900 atoms whose shortest repeat is 36.9 Å. On a mesh of 8×6×6 wave vectors, which avoids Γ, the frequencies reach 39.31 THz and average 9.15 THz. As interpolated, the lowest is imaginary, at 0.30i THz, and the 0.16% of the modes that are imaginary or under 0.1 THz are left out of every sum.

The softest interpolated modes were calculated again in supercells that hold their wave vectors, which are given in the conventional cell's reciprocal axes.

| q | Atoms in the supercell | Lowest mode as interpolated (THz) | Calculated directly (THz) |
| --- | --- | --- | --- |
| (1/2, 0, 0) | 100 | 0.31i | 0.30i |

The harmonic modes give the following.

| T (K) | Heat capacity at a fixed cell (J/(K mol of atoms)) | Vibrational entropy (J/(K mol of atoms)) |
| --- | --- | --- |
| 50 | 6.12 | 4.51 |
| 100 | 11.16 | 10.41 |
| 150 | 14.63 | 15.63 |
| 200 | 17.10 | 20.20 |
| 250 | 18.86 | 24.21 |
| 300 | 20.13 | 27.77 |
| 350 | 21.07 | 30.95 |
| 400 | 21.76 | 33.81 |
| 450 | 22.29 | 36.41 |
| 500 | 22.71 | 38.78 |
| 600 | 23.29 | 42.97 |
| 700 | 23.68 | 46.59 |
| 800 | 23.94 | 49.77 |
| 900 | 24.13 | 52.60 |
| 1000 | 24.27 | 55.15 |

As a test, six supercells were drawn from the harmonic phonons' own distribution of displacements, with zero-point motion. This is the rms force that the harmonic constants miss in them, as a share of the whole, at the first of 100, 300 and 600 K where it passes 40%. The test's supercell is smaller than the phonons', and has harmonic constants of its own. A large share need not shift an element's mean frequency much.

| T (K) | All atoms of S87 | C | F | Na | Si | Mn | Se | Pt | Pb |
| --- | --- | --- | --- | --- | --- | --- | --- | --- | --- |
| 100 | 40% | 28% | 49% | 38% | 19% | 22% | 23% | 18% | 27% |
| 300 | 86% | 50% | 88% | 99% | 25% | 25% | 41% | 23% | 48% |

Polymorph S87's thermal expansion couldn't be calculated. It has atoms that moved by 0.57 Å under one sign of the xx strain and 0.03 Å under the other, and so fell into another minimum, which spoils the derivatives with strain. With the force constants interpolated between the supercell's own wave vectors, S87 has imaginary modes down to 0.31i THz, which are left out of any sum that meets them. At q = (1/2, 0, 0) in the conventional cell's reciprocal axes, interpolation gives 0.31i THz, and a supercell that holds that wave vector gives 0.30i THz. So the potential has a weak instability there, and values that hang on the lowest modes are unsure. The potential has no spins, so magnetic order, its heat capacity and its coupling to the lattice are left out. In S87 86% of the rms force at 300 K isn't harmonic, so its values at that temperature and above are rough. For F in S87 49% of the rms force isn't harmonic at 100 K, so that element's motion is rough from there. No separate long-range electric term is added to the phonons, so the splitting of longitudinal from transverse optical modes is missing at Γ and rough near it. Values above room temperature assume that the phase survives.
